# Thermoelectric transport: Ta4Se3O19, polymorph S10

The bands are VASP's, in r²SCAN, with a Hubbard U where the polymorph has one.

The nominal charges in Ta4Se3O19 are Ta +5, Se +6 and O -2.

Flat bands
The holes and the electrons of S10 have a mass over 30, so a band's Seebeck coefficient doesn't apply to them.

Spins
No Hubbard term is added. The moments were started opposed, as in the lowest of the calculated orders, and the cell ended with 0.0 μB. That state is kept at every temperature.

No power factor or zT
Neither is given for holes and electrons, since their scattering wasn't calculated.
